# Optical properties: MnSn4HN3, polymorph F3

The nominal charges in MnSn4HN3 are Mn +2, Sn +2, H -1 and N -3.

Optical properties of MnSn4HN3 in polymorph F3
Orderings: F3-4 (P1), 54 atoms, standing for 73% of the weight at 300 K; F3-12 (P1), 54 atoms, standing for 27% of the weight at 300 K
Each share includes any other orderings that were assigned to it
Spins: in F3-4 (P1) collinear, with opposed sublattices, the lowest order found in this cell; in F3-12 (P1) parallel, as relaxed; U − J: Mn 2.4 eV, as calculated in VASP for this composition, chosen within the range tried to match HSE06's moment
The orderings' spin orders differ, so the means and the spread mix that with the atoms' order
No gap as relaxed, with no U and the relaxation's own spin order: F3-4 (P1) and F3-12 (P1)
Method: independent electrons in r²SCAN+rVV10+U, with an assumed damping of 0.1 eV
Left out: excitons, local fields (not in the ±; a field response has them), transitions that need a phonon, spin–orbit coupling in the spectrum, bands over 21 eV up, transitions within an open shell, off-diagonal parts between bands
Not reliable: VASP's plasma energy along an axis with only two k-points, where symmetry can cancel the velocity, and so the anisotropy and the infrared along it
Not in the ±: the smearing and the few k-points, which can lower or raise VASP's plasma energy, in other structures often by over 10%



VASP, squared plasma energy along x, y, z in ordering F3-4 (P1) (eV²; no gap; filling smeared by 0.2 eV)
2×2×2: 0.000, 0.000, 0.000
3×2×2: 15.975, 17.873, 0.023
3×3×2: 15.207, 26.374, 0.181
mean without 2×2×2, where symmetry cancels every velocity: 15.591, 22.123, 0.102
no free electrons' plasma edge (ε₁ is already positive at 0.1 eV) along: z

Colour of reflected daylight in ordering F3-4 (P1) (CIELAB)
L* 72, a* 1, b* 1

Weighted means (of the mean spectrum of three close k-meshes; ± is their scatter, and at least the last digit; the free electrons' part leaves out the 2×2×2 mesh; the count along a₃ wasn't varied)
Plasma energy of the free electrons, as a root mean square (eV): 3.52 ± 0.24; by ordering 3.55, 3.45
Least principal plasma energy (eV): 0.29 ± 0.15; by ordering 0.32, 0.21
Greatest principal plasma energy (eV): 4.93 ± 0.19; by ordering 4.96, 4.86
Reflectance at 193 nm (%): 32.2 ± 1.8; by ordering 32.6, 31.3
Reflectance at 450 nm (%): 42.6 ± 5.9; by ordering 42.8, 42.3
Reflectance at 589 nm (%): 43.3 ± 4.9; by ordering 43.4, 43.2
Reflectance at 1550 nm (%): 68.1 ± 2.8; by ordering 68.0, 68.3
Plasma edge along x, where ε₁ first rises through zero (eV), by ordering: 4.07, 2.09; no mean, as edges so far apart may be different crossings
Plasma edge along y, where ε₁ first rises through zero (eV), by ordering: 16.94, 4.81; no mean, as edges so far apart may be different crossings

The same spectra with the 2×2×2 mesh left out altogether, with no new run: reflectance (%)



| Axis | First (eV) | Added to ε₁ at the new edge | With the higher bands (eV) | Lower by |
| --- | --- | --- | --- | --- |
| x | 4.07 | 0.161 | 3.99 | 2% |
| y | 16.94 | 0.162 | 4.93 | 71% |
where an edge falls by much, the added part has lifted ε₁ through zero at another, lower crossing, or ε₁ stays near zero over a wide range, so its place is loosely fixed

Wall time and hardware
r²SCAN+rVV10+U, self-consistent (for the spectrum), in VASP at 600 eV, 54 atoms of F3-4 (P1), 22 k-points, 315 bands: 4623 s on 60 CPU cores (AMD EPYC)
r²SCAN+rVV10+U, dielectric function at the held density (for the spectrum; 2 runs of its k-mesh series together), in VASP at 600 eV, 54 atoms of F3-4 (P1), 8 k-points, 540 bands: 2347 s on 60 CPU cores (AMD EPYC)
r²SCAN+rVV10+U, dielectric function at the held density (for the spectrum), in VASP at 600 eV, 54 atoms of F3-4 (P1), 10 k-points, 540 bands: 1496 s on 60 CPU cores (AMD EPYC)
r²SCAN+rVV10+U, self-consistent (for the spectrum), in VASP at 600 eV, 54 atoms of F3-12 (P1), 22 k-points, 330 bands: 4147 s on 60 CPU cores (AMD EPYC)
r²SCAN+rVV10+U, dielectric function at the held density (for the spectrum; 2 runs of its k-mesh series together), in VASP at 600 eV, 54 atoms of F3-12 (P1), 8 k-points, 600 bands: 2321 s on 60 CPU cores (AMD EPYC)
r²SCAN+rVV10+U, dielectric function at the held density (for the spectrum), in VASP at 600 eV, 54 atoms of F3-12 (P1), 10 k-points, 600 bands: 1390 s on 60 CPU cores (AMD EPYC)

Further known sources of error: the mesh of k-points or wave vectors; the limited number of empty bands.
